# A pull to the peak of the stress for F1-1: ThMn3Re2

Its self-consistent runs, the preliminary ones and those for corrections included. Energies and band edges depend on the cutoff and k-points, and different programs and functionals share no zero
| Program | Functional | Cutoff (eV) | Cell | Å³/atom | k-points | Energy (eV) | Pressure (GPa) | Largest force (eV/Å) |
| --- | --- | --- | --- | --- | --- | --- | --- | --- |
| Our DFT code | r2scan+rvv10 (spin) | 500 | Th6Re12Mn18 | 16.049 | 6 | −280237.06495 | 1.819 | 1.4266 |
| Our DFT code | r2scan+rvv10 (spin) | 500 | Th6Re12Mn18 | 16.206 | 25 | −280237.62229 | 0.007 | 0.0013 |
| Our DFT code | r2scan+rvv10 (spin) | 500 | Th6Re12Mn18 | 16.206 | 59 | −280237.62373 | 0.006 | 0.0054 |
| Our DFT code | r2scan+rvv10 (spin) | 500 | Th6Re12Mn18 | 16.277 | 40 | −280237.58393 | −0.733 | 0.0008 |
| Our DFT code | r2scan+rvv10 (spin) | 500 | Th6Re12Mn18 | 16.440 | 40 | −280237.54690 | −1.803 | 0.0017 |
| Our DFT code | r2scan+rvv10 (spin) | 500 | Th6Re12Mn18 | 16.440 | 40 | −280237.54942 | −1.921 | 0.0011 |
| Our DFT code | r2scan+rvv10 (spin) | 500 | Th6Re12Mn18 | 16.276 | 40 | −280237.56934 | −0.750 | 0.0012 |
| Our DFT code | r2scan+rvv10 (spin) | 500 | Th6Re12Mn18 | 16.269 | 40 | −280237.58502 | −0.700 | 0.0019 |
| Our DFT code | r2scan+rvv10 (spin) | 500 | Th6Re12Mn18 | 16.448 | 40 | −280237.05955 | −2.370 | 0.0021 |
| Our DFT code | r2scan+rvv10 (spin) | 500 | Th6Re12Mn18 | 16.459 | 40 | −280237.06039 | −2.450 | 0.0010 |
| Our DFT code | r2scan+rvv10 (spin) | 500 | Th6Re12Mn18 | 16.690 | 40 | −280235.81724 | −3.243 | 0.0054 |
| Our DFT code | r2scan+rvv10 (spin) | 500 | Th6Re12Mn18 | 16.677 | 40 | −280235.82536 | −3.210 | 0.0083 |
| Our DFT code | r2scan+rvv10 (spin) | 500 | Th6Re12Mn18 | 16.865 | 40 | −280234.35158 | −3.866 | 0.0080 |
| Our DFT code | r2scan+rvv10 (spin) | 500 | Th6Re12Mn18 | 16.905 | 40 | −280234.35568 | −4.111 | 0.0057 |
| Our DFT code | r2scan+rvv10 (spin) | 500 | Th6Re12Mn18 | 17.108 | 40 | −280232.51499 | −4.428 | 0.0058 |
| Our DFT code | r2scan+rvv10 (spin) | 500 | Th6Re12Mn18 | 17.215 | 40 | −280232.53717 | −5.077 | 0.0042 |
| Our DFT code | r2scan+rvv10 (spin) | 500 | Th6Re12Mn18 | 17.200 | 40 | −280232.53823 | −4.986 | 0.0052 |
| Our DFT code | r2scan+rvv10 (spin) | 500 | Th6Re12Mn18 | 17.476 | 40 | −280230.42936 | −5.200 | 0.0066 |
| Our DFT code | r2scan+rvv10 (spin) | 500 | Th6Re12Mn18 | 17.543 | 40 | −280230.43905 | −5.546 | 0.0027 |
| Our DFT code | r2scan+rvv10 (spin) | 500 | Th6Re12Mn18 | 17.870 | 40 | −280228.17773 | −5.818 | 0.0079 |
| Our DFT code | r2scan+rvv10 (spin) | 500 | Th6Re12Mn18 | 17.888 | 40 | −280228.17868 | −5.926 | 0.0028 |
| Our DFT code | r2scan+rvv10 (spin) | 500 | Th6Re12Mn18 | 18.219 | 40 | −280225.85805 | −6.052 | 0.0078 |
| Our DFT code | r2scan+rvv10 (spin) | 500 | Th6Re12Mn18 | 18.537 | 40 | −280223.66494 | −5.835 | 0.0047 |
| Our DFT code | r2scan+rvv10 (spin) | 500 | Th6Re12Mn18 | 18.530 | 40 | −280223.67025 | −5.809 | 0.0070 |
| Our DFT code | r2scan+rvv10 (spin) | 500 | Th6Re12Mn18 | 18.376 | 40 | −280224.77397 | −5.902 | 0.0086 |
| Our DFT code | r2scan+rvv10 (spin) | 500 | Th6Re12Mn18 | 18.359 | 40 | −280224.77586 | −5.803 | 0.0089 |
| Our DFT code | r2scan+rvv10 (spin) | 500 | Th6Re12Mn18 | 18.290 | 40 | −280225.27513 | −6.038 | 0.0077 |
| Our DFT code | r2scan+rvv10 (spin) | 500 | Th6Re12Mn18 | 18.291 | 40 | −280225.27653 | −6.048 | 0.0056 |
